# A molecule's splitting by DFT for S27: Fr3Pd5

Its self-consistent runs, the preliminary ones and those for corrections included. Energies and band edges depend on the cutoff and k-points, and different programs and functionals share no zero. A gap that is reported also takes in k-points off these meshes
| Program | Functional | Cutoff (eV) | Cell | Å³/atom | k-points | Energy (eV) | Band edges on its mesh (eV) | Pressure (GPa) | Largest force (eV/Å) |
| --- | --- | --- | --- | --- | --- | --- | --- | --- | --- |
| Our DFT code | r2scan | 500 | Fr6Pd10 | 35.467 | 11 | −158204.04029 |  | 0.643 | 0.1324 |
| Our DFT code | r2scan | 500 | Fr6Pd10 | 35.467 | 38 | −158203.91611 |  | 0.769 | 0.0028 |
| Our DFT code | r2scan | 500 | Fr6Pd10 | 35.467 | 38 | −158203.91614 |  | 0.766 | 0.0011 |
| Our DFT code | r2scan | 500 | Fr6Pd10 | 35.467 | 84 | −158203.94106 |  | 0.728 | 0.0060 |
| Our DFT code | r2scan | 500 | Pd10Fr6 | 80.551 | 15 | −158200.80919 |  | 0.013 | 0.1774 |
| Our DFT code | r2scan | 500 | C1O2 | 650.000 | 1 | −1387.52014 | −9.2876 −0.2810 | 0.000 | 0.0032 |
| Our DFT code | r2scan | 500 | Pd10Fr6C1O2 | 67.832 | 8 | −159587.29761 |  | 0.212 | 0.5667 |
| Our DFT code | r2scan | 500 | Pd10Fr6 | 80.551 | 8 | −158200.72579 |  | 0.016 | 0.2283 |
| Our DFT code | r2scan | 500 | Pd10Fr6C1O2 | 67.832 | 8 | −159587.06047 |  | 0.272 | 0.5336 |
| Our DFT code | r2scan | 500 | Pd10Fr6C1O2 | 67.832 | 8 | −159587.23643 |  | 0.249 | 0.7277 |
| Our DFT code | r2scan | 500 | Pd10Fr6C1O2 | 67.832 | 8 | −159587.15096 |  | 0.229 | 1.0254 |
| Our DFT code | r2scan | 500 | Pd10Fr6C1O2 | 67.832 | 8 | −159587.20226 |  | 0.242 | 1.0347 |
| Our DFT code | r2scan | 500 | Pd10Fr6C1O2 | 67.832 | 8 | −159587.12932 |  | 0.199 | 0.5126 |
| Our DFT code | r2scan | 500 | Pd10Fr6C1O2 | 67.832 | 8 | −159587.42075 |  | 0.145 | 0.3952 |
| Our DFT code | r2scan | 500 | Pd10Fr6C1O2 | 67.832 | 8 | −159587.49204 |  | 0.120 | 0.2611 |
| Our DFT code | r2scan | 500 | Pd10Fr6C1O2 | 67.832 | 8 | −159587.54060 |  | 0.092 | 0.2914 |
| Our DFT code | r2scan | 500 | Pd10Fr6C1O2 | 67.832 | 8 | −159587.56410 |  | 0.079 | 0.2890 |
| Our DFT code | r2scan | 500 | Pd10Fr6C1O2 | 67.832 | 8 | −159587.60026 |  | 0.077 | 0.2733 |
| Our DFT code | r2scan | 500 | Pd10Fr6C1O2 | 67.832 | 8 | −159587.64624 |  | 0.069 | 0.2693 |
| Our DFT code | r2scan | 500 | Pd10Fr6C1O2 | 67.832 | 8 | −159587.69140 |  | 0.057 | 0.2735 |
| Our DFT code | r2scan | 500 | Pd10Fr6C1O2 | 67.832 | 8 | −159587.73525 |  | 0.046 | 0.2769 |
| Our DFT code | r2scan | 500 | Pd10Fr6C1O2 | 67.832 | 8 | −159587.77670 |  | 0.033 | 0.2737 |
| Our DFT code | r2scan | 500 | Pd10Fr6C1O2 | 67.832 | 8 | −159588.29007 |  | −0.027 | 0.4636 |
| Our DFT code | r2scan | 500 | Pd10Fr6C1O2 | 67.832 | 8 | −159588.30323 |  | −0.016 | 0.3466 |
| Our DFT code | r2scan | 500 | Pd10Fr6C1O2 | 67.832 | 8 | −159588.32116 |  | −0.016 | 0.3645 |
| Our DFT code | r2scan | 500 | Pd10Fr6C1O2 | 67.832 | 8 | −159588.34805 |  | −0.017 | 0.3547 |
| Our DFT code | r2scan | 500 | Pd10Fr6C1O2 | 67.832 | 8 | −159588.38101 |  | −0.014 | 0.2962 |
| Our DFT code | r2scan | 500 | Pd10Fr6C1O2 | 67.832 | 8 | −159588.41788 |  | −0.004 | 0.2249 |
| Our DFT code | r2scan | 500 | Pd10Fr6C1O2 | 67.832 | 8 | −159588.46649 |  | 0.005 | 0.2237 |
| Our DFT code | r2scan | 500 | Pd10Fr6C1O2 | 67.832 | 8 | −159588.51254 |  | 0.019 | 0.2539 |
| Our DFT code | r2scan | 500 | Pd10Fr6C1O2 | 67.832 | 8 | −159588.55007 |  | −0.029 | 0.5210 |
| Our DFT code | r2scan | 500 | Pd10Fr6C1O2 | 67.832 | 8 | −159588.87175 |  | −0.019 | 0.8221 |
| Our DFT code | r2scan | 500 | Pd10Fr6C1O2 | 67.832 | 8 | −159589.02622 |  | 0.097 | 0.4949 |
| Our DFT code | r2scan | 500 | Pd10Fr6C1O2 | 67.832 | 8 | −159589.04983 |  | 0.106 | 0.4673 |
| Our DFT code | r2scan | 500 | Pd10Fr6C1O2 | 67.832 | 8 | −159589.10603 |  | 0.126 | 0.4366 |
| Our DFT code | r2scan | 500 | Pd10Fr6C1O2 | 67.832 | 8 | −159589.18013 |  | 0.168 | 0.4051 |
| Our DFT code | r2scan | 500 | Pd10Fr6C1O2 | 67.832 | 8 | −159589.16217 |  | 0.097 | 0.5613 |
| Our DFT code | r2scan | 500 | Pd10Fr6C1O2 | 67.832 | 8 | −159589.11132 |  | 0.192 | 0.4889 |
| Our DFT code | r2scan | 500 | Pd10Fr6C1O2 | 67.832 | 8 | −159589.05726 |  | 0.154 | 0.4685 |
| Our DFT code | r2scan | 500 | Pd10Fr6C1O2 | 67.832 | 8 | −159589.01049 |  | 0.043 | 1.3961 |
| Our DFT code | r2scan | 500 | Pd10Fr6C1O2 | 67.832 | 8 | −159588.87816 |  | 0.144 | 1.3305 |
| Our DFT code | r2scan | 500 | Pd10Fr6C1O2 | 67.832 | 8 | −159587.75847 |  | 0.029 | 2.3564 |
| Our DFT code | r2scan | 500 | Pd10Fr6C1O2 | 67.832 | 8 | −159587.29416 |  | 0.206 | 0.5656 |
| Our DFT code | r2scan | 500 | Pd10Fr6C1O2 | 67.832 | 8 | −159587.42976 |  | 0.246 | 0.6488 |
| Our DFT code | r2scan | 500 | Pd10Fr6C1O2 | 67.832 | 8 | −159587.54882 |  | 0.243 | 0.7288 |
| Our DFT code | r2scan | 500 | Pd10Fr6C1O2 | 67.832 | 8 | −159587.64275 |  | 0.285 | 0.7856 |
| Our DFT code | r2scan | 500 | Pd10Fr6C1O2 | 67.832 | 8 | −159587.30739 |  | −0.003 | 2.5610 |
| Our DFT code | r2scan | 500 | Pd10Fr6C1O2 | 67.832 | 8 | −159587.41697 |  | 0.088 | 0.4465 |
| Our DFT code | r2scan | 500 | Pd10Fr6C1O2 | 67.832 | 8 | −159587.45084 |  | 0.022 | 0.7680 |
| Our DFT code | r2scan | 500 | Pd10Fr6C1O2 | 67.832 | 8 | −159587.48231 |  | 0.082 | 0.4897 |
| Our DFT code | r2scan | 500 | Pd10Fr6C1O2 | 67.832 | 8 | −159587.50589 |  | 0.053 | 0.4884 |
| Our DFT code | r2scan | 500 | Pd10Fr6C1O2 | 67.832 | 8 | −159587.54781 |  | 0.061 | 0.2697 |
| Our DFT code | r2scan | 500 | Pd10Fr6C1O2 | 67.832 | 8 | −159587.59684 |  | 0.064 | 0.2606 |
| Our DFT code | r2scan | 500 | Pd10Fr6C1O2 | 67.832 | 8 | −159587.61827 |  | 0.074 | 0.2722 |
| Our DFT code | r2scan | 500 | Pd10Fr6C1O2 | 67.832 | 8 | −159587.64526 |  | 0.078 | 0.2800 |
| Our DFT code | r2scan | 500 | Pd10Fr6C1O2 | 67.832 | 8 | −159587.68889 |  | 0.071 | 0.2848 |
| Our DFT code | r2scan | 500 | Pd10Fr6C1O2 | 67.832 | 8 | −159587.71007 |  | 0.062 | 0.2814 |
| Our DFT code | r2scan | 500 | Pd10Fr6C1O2 | 67.832 | 8 | −159587.73680 |  | 0.046 | 0.2728 |
| Our DFT code | r2scan | 500 | Pd10Fr6C1O2 | 67.832 | 8 | −159587.77792 |  | 0.025 | 0.2677 |
| Our DFT code | r2scan | 500 | Pd10Fr6C1O2 | 67.832 | 8 | −159587.42208 |  | 0.186 | 0.4829 |
| Our DFT code | r2scan | 500 | Pd10Fr6C1O2 | 67.832 | 8 | −159587.53931 |  | 0.125 | 0.3143 |
| Our DFT code | r2scan | 500 | Pd10Fr6C1O2 | 67.832 | 8 | −159587.62147 |  | 0.076 | 0.2508 |
| Our DFT code | r2scan | 500 | Pd10Fr6C1O2 | 67.832 | 8 | −159587.67794 |  | 0.053 | 0.2373 |
| Our DFT code | r2scan | 500 | Pd10Fr6C1O2 | 67.832 | 8 | −159587.72541 |  | 0.050 | 0.2496 |
| Our DFT code | r2scan | 500 | Pd10Fr6C1O2 | 67.832 | 8 | −159587.77082 |  | 0.061 | 0.2627 |
| Our DFT code | r2scan | 500 | Pd10Fr6C1O2 | 67.832 | 8 | −159587.81963 |  | 0.074 | 0.2664 |
| Our DFT code | r2scan | 500 | Pd10Fr6C1O2 | 67.832 | 8 | −159587.86196 |  | 0.073 | 0.2631 |
| Our DFT code | r2scan | 500 | Pd10Fr6C1O2 | 67.832 | 8 | −159588.30231 |  | −0.024 | 0.4354 |
| Our DFT code | r2scan | 500 | Pd10Fr6C1O2 | 67.832 | 8 | −159588.31386 |  | −0.021 | 0.3372 |
| Our DFT code | r2scan | 500 | Pd10Fr6C1O2 | 67.832 | 8 | −159588.33411 |  | −0.023 | 0.3506 |
| Our DFT code | r2scan | 500 | Pd10Fr6C1O2 | 67.832 | 8 | −159588.37180 |  | −0.019 | 0.2286 |
| Our DFT code | r2scan | 500 | Pd10Fr6C1O2 | 67.832 | 8 | −159588.41350 |  | −0.011 | 0.2284 |
| Our DFT code | r2scan | 500 | Pd10Fr6C1O2 | 67.832 | 8 | −159588.43463 |  | −0.011 | 0.2279 |
| Our DFT code | r2scan | 500 | Pd10Fr6C1O2 | 67.832 | 8 | −159588.47598 |  | −0.001 | 0.2249 |
| Our DFT code | r2scan | 500 | Pd10Fr6C1O2 | 67.832 | 8 | −159588.51887 |  | 0.016 | 0.2445 |
| Our DFT code | r2scan | 500 | Pd10Fr6C1O2 | 67.832 | 8 | −159588.58492 |  | −0.063 | 0.6386 |
| Our DFT code | r2scan | 500 | Pd10Fr6C1O2 | 67.832 | 8 | −159588.95767 |  | 0.016 | 0.6922 |
| Our DFT code | r2scan | 500 | Pd10Fr6C1O2 | 67.832 | 8 | −159589.02360 |  | 0.088 | 0.4688 |
| Our DFT code | r2scan | 500 | Pd10Fr6C1O2 | 67.832 | 8 | −159589.05730 |  | 0.115 | 0.4265 |
| Our DFT code | r2scan | 500 | Pd10Fr6C1O2 | 67.832 | 8 | −159589.11902 |  | 0.136 | 0.4044 |
| Our DFT code | r2scan | 500 | Pd10Fr6C1O2 | 67.832 | 8 | −159589.19326 |  | 0.176 | 0.3904 |
| Our DFT code | r2scan | 500 | Pd10Fr6C1O2 | 67.832 | 8 | −159589.18276 |  | 0.139 | 0.6721 |
| Our DFT code | r2scan | 500 | Pd10Fr6C1O2 | 67.832 | 8 | −159589.13138 |  | 0.127 | 0.6258 |
| Our DFT code | r2scan | 500 | Pd10Fr6C1O2 | 67.832 | 8 | −159588.97832 |  | 0.145 | 1.2144 |
| Our DFT code | r2scan | 500 | Pd10Fr6C1O2 | 67.832 | 8 | −159588.45207 |  | 0.231 | 2.5985 |
| Our DFT code | r2scan | 500 | Pd10Fr6C1O2 | 67.832 | 8 | −159587.34670 |  | 0.193 | 1.1800 |
| Our DFT code | r2scan | 500 | Pd10Fr6C1O2 | 67.832 | 8 | −159587.29806 |  | 0.286 | 0.7868 |
| Our DFT code | r2scan | 500 | Pd10Fr6C1O2 | 67.832 | 8 | −159587.50102 |  | 0.330 | 0.8249 |
| Our DFT code | r2scan | 500 | Pd10Fr6C1O2 | 67.832 | 8 | −159587.37273 |  | 0.126 | 0.4606 |
| Our DFT code | r2scan | 500 | Pd10Fr6C1O2 | 67.832 | 8 | −159587.41323 |  | −0.025 | 1.7782 |
| Our DFT code | r2scan | 500 | Pd10Fr6C1O2 | 67.832 | 8 | −159587.49114 |  | 0.079 | 0.4685 |
| Our DFT code | r2scan | 500 | Pd10Fr6C1O2 | 67.832 | 8 | −159587.55360 |  | 0.036 | 0.5414 |
| Our DFT code | r2scan | 500 | Pd10Fr6C1O2 | 67.832 | 8 | −159587.63097 |  | −0.013 | 0.4498 |
| Our DFT code | r2scan | 500 | Pd10Fr6C1O2 | 67.832 | 8 | −159587.70135 |  | −0.001 | 0.2503 |
| Our DFT code | r2scan | 500 | Pd10Fr6C1O2 | 67.832 | 8 | −159587.75384 |  | 0.048 | 0.2489 |
| Our DFT code | r2scan | 500 | Pd10Fr6C1O2 | 67.832 | 8 | −159587.78920 |  | 0.082 | 0.3703 |
| Our DFT code | r2scan | 500 | Pd10Fr6C1O2 | 67.832 | 8 | −159587.81797 |  | 0.098 | 0.2609 |
| Our DFT code | r2scan | 500 | Pd10Fr6C1O2 | 67.832 | 8 | −159587.84954 |  | 0.054 | 0.2500 |
| Our DFT code | r2scan | 500 | Pd10Fr6C1O2 | 67.832 | 8 | −159587.29770 |  | 0.224 | 0.2394 |
| Our DFT code | r2scan | 500 | Pd10Fr6C1O2 | 67.832 | 8 | −159587.32192 |  | 0.186 | 0.3231 |
| Our DFT code | r2scan | 500 | Pd10Fr6C1O2 | 67.832 | 8 | −159587.33183 |  | 0.177 | 0.1969 |
| Our DFT code | r2scan | 500 | Pd10Fr6C1O2 | 67.832 | 8 | −159587.34202 |  | 0.140 | 0.1931 |
| Our DFT code | r2scan | 500 | Pd10Fr6C1O2 | 67.832 | 8 | −159587.34726 |  | 0.137 | 0.2185 |
| Our DFT code | r2scan | 500 | Pd10Fr6C1O2 | 67.832 | 8 | −159587.34945 |  | 0.113 | 0.2899 |
| Our DFT code | r2scan | 500 | Pd10Fr6C1O2 | 67.832 | 8 | −159587.35228 |  | 0.125 | 0.1802 |
| Our DFT code | r2scan | 500 | Pd10Fr6C1O2 | 67.832 | 8 | −159587.35550 |  | 0.150 | 0.1871 |
| Our DFT code | r2scan | 500 | Pd10Fr6C1O2 | 67.832 | 8 | −159587.35794 |  | 0.144 | 0.1913 |
| Our DFT code | r2scan | 500 | Pd10Fr6C1O2 | 67.832 | 8 | −159587.36102 |  | 0.137 | 0.1892 |
| Our DFT code | r2scan | 500 | Pd10Fr6C1O2 | 67.832 | 8 | −159587.39752 |  | 0.134 | 0.7272 |
| Our DFT code | r2scan | 500 | Pd10Fr6C1O2 | 67.832 | 8 | −159587.24903 |  | 0.128 | 0.3769 |
| Our DFT code | r2scan | 500 | Pd10Fr6C1O2 | 67.832 | 8 | −159587.32088 |  | 0.065 | 0.4349 |
| Our DFT code | r2scan | 500 | Pd10Fr6C1O2 | 67.832 | 8 | −159587.34335 |  | 0.071 | 0.3929 |
| Our DFT code | r2scan | 500 | Pd10Fr6C1O2 | 67.832 | 8 | −159587.36402 |  | 0.045 | 0.3885 |
| Our DFT code | r2scan | 500 | Pd10Fr6C1O2 | 67.832 | 8 | −159587.37321 |  | 0.063 | 0.3812 |
| Our DFT code | r2scan | 500 | Pd10Fr6C1O2 | 67.832 | 8 | −159587.38865 |  | 0.058 | 0.3709 |
| Our DFT code | r2scan | 500 | Pd10Fr6C1O2 | 67.832 | 8 | −159587.40665 |  | 0.056 | 0.3624 |
| Our DFT code | r2scan | 500 | Pd10Fr6C1O2 | 67.832 | 8 | −159587.42907 |  | 0.047 | 0.3476 |
| Our DFT code | r2scan | 500 | Pd10Fr6C1O2 | 67.832 | 8 | −159587.45990 |  | 0.039 | 0.3231 |
| Our DFT code | r2scan | 500 | Pd10Fr6C1O2 | 67.832 | 8 | −159587.48994 |  | 0.027 | 0.3038 |
| Our DFT code | r2scan | 500 | Pd10Fr6C1O2 | 67.832 | 8 | −159587.52587 |  | 0.021 | 0.2940 |
| Our DFT code | r2scan | 500 | Pd10Fr6C1O2 | 67.832 | 8 | −159588.26359 |  | −0.001 | 0.3710 |
| Our DFT code | r2scan | 500 | Pd10Fr6C1O2 | 67.832 | 8 | −159588.27007 |  | −0.007 | 0.3935 |
| Our DFT code | r2scan | 500 | Pd10Fr6C1O2 | 67.832 | 8 | −159588.28385 |  | −0.013 | 0.3802 |
| Our DFT code | r2scan | 500 | Pd10Fr6C1O2 | 67.832 | 8 | −159588.30559 |  | −0.019 | 0.3969 |
| Our DFT code | r2scan | 500 | Pd10Fr6C1O2 | 67.832 | 8 | −159588.33972 |  | −0.018 | 0.3240 |
| Our DFT code | r2scan | 500 | Pd10Fr6C1O2 | 67.832 | 8 | −159588.36416 |  | −0.012 | 0.2483 |
| Our DFT code | r2scan | 500 | Pd10Fr6C1O2 | 67.832 | 8 | −159588.39733 |  | −0.006 | 0.2434 |
| Our DFT code | r2scan | 500 | Pd10Fr6C1O2 | 67.832 | 8 | −159588.43827 |  | 0.002 | 0.2285 |
| Our DFT code | r2scan | 500 | Pd10Fr6C1O2 | 67.832 | 8 | −159588.47076 |  | 0.014 | 0.2278 |
| Our DFT code | r2scan | 500 | Pd10Fr6C1O2 | 67.832 | 8 | −159588.51096 |  | 0.040 | 0.3214 |
| Our DFT code | r2scan | 500 | Pd10Fr6C1O2 | 67.832 | 8 | −159588.58860 |  | −0.007 | 0.5916 |
| Our DFT code | r2scan | 500 | Pd10Fr6C1O2 | 67.832 | 8 | −159588.74369 |  | 0.010 | 0.7851 |
| Our DFT code | r2scan | 500 | Pd10Fr6C1O2 | 67.832 | 8 | −159588.89618 |  | 0.144 | 0.4675 |
| Our DFT code | r2scan | 500 | Pd10Fr6C1O2 | 67.832 | 8 | −159588.95223 |  | 0.163 | 0.5069 |
| Our DFT code | r2scan | 500 | Pd10Fr6C1O2 | 67.832 | 8 | −159588.93128 |  | 0.123 | 0.4986 |
| Our DFT code | r2scan | 500 | Pd10Fr6C1O2 | 67.832 | 8 | −159588.91898 |  | 0.109 | 0.5961 |
| Our DFT code | r2scan | 500 | Pd10Fr6C1O2 | 67.832 | 8 | −159588.89517 |  | 0.128 | 0.4879 |
| Our DFT code | r2scan | 500 | Pd10Fr6C1O2 | 67.832 | 8 | −159588.86103 |  | 0.167 | 0.4815 |
| Our DFT code | r2scan | 500 | Pd10Fr6C1O2 | 67.832 | 8 | −159588.74120 |  | 0.060 | 1.9472 |
| Our DFT code | r2scan | 500 | Pd10Fr6C1O2 | 67.832 | 8 | −159588.51257 |  | 0.087 | 2.2748 |
| Our DFT code | r2scan | 500 | Pd10Fr6C1O2 | 67.832 | 8 | −159587.23836 |  | 0.122 | 1.1344 |
| Our DFT code | r2scan | 500 | Pd10Fr6C1O2 | 67.832 | 8 | −159587.19508 |  | 0.222 | 0.6976 |
| Our DFT code | r2scan | 500 | Pd10Fr6C1O2 | 67.832 | 8 | −159587.37025 |  | 0.230 | 0.6266 |
| Our DFT code | r2scan | 500 | Pd10Fr6C1O2 | 67.832 | 8 | −159587.48046 |  | 0.235 | 0.6720 |
| Our DFT code | r2scan | 500 | Pd10Fr6C1O2 | 67.832 | 8 | −159587.20191 |  | 0.147 | 0.6559 |
| Our DFT code | r2scan | 500 | Pd10Fr6C1O2 | 67.832 | 8 | −159587.25451 |  | 0.015 | 0.6840 |
| Our DFT code | r2scan | 500 | Pd10Fr6C1O2 | 67.832 | 8 | −159587.30097 |  | −0.062 | 0.7639 |
| Our DFT code | r2scan | 500 | Pd10Fr6C1O2 | 67.832 | 8 | −159587.29735 |  | 0.126 | 1.7332 |
| Our DFT code | r2scan | 500 | Pd10Fr6C1O2 | 67.832 | 8 | −159587.33637 |  | 0.049 | 0.9252 |
| Our DFT code | r2scan | 500 | Pd10Fr6C1O2 | 67.832 | 8 | −159587.37711 |  | 0.021 | 0.7665 |
| Our DFT code | r2scan | 500 | Pd10Fr6C1O2 | 67.832 | 8 | −159587.36749 |  | −0.122 | 1.5463 |
| Our DFT code | r2scan | 500 | Pd10Fr6C1O2 | 67.832 | 8 | −159587.39202 |  | 0.079 | 0.6377 |
| Our DFT code | r2scan | 500 | Pd10Fr6C1O2 | 67.832 | 8 | −159587.40665 |  | 0.006 | 0.3026 |
| Our DFT code | r2scan | 500 | Pd10Fr6C1O2 | 67.832 | 8 | −159587.44474 |  | 0.039 | 0.5054 |
| Our DFT code | r2scan | 500 | Pd10Fr6C1O2 | 67.832 | 8 | −159587.45019 |  | 0.006 | 0.3341 |
| Our DFT code | r2scan | 500 | Pd10Fr6C1O2 | 67.832 | 8 | −159587.47184 |  | 0.029 | 0.2961 |
| Our DFT code | r2scan | 500 | Pd10Fr6C1O2 | 67.832 | 8 | −159587.50557 |  | 0.019 | 0.2899 |
| Our DFT code | r2scan | 500 | Pd10Fr6C1O2 | 67.832 | 8 | −159589.13113 |  | 0.169 | 0.4791 |
| Our DFT code | r2scan | 500 | Pd10Fr6C1O2 | 67.832 | 8 | −159589.09546 |  | 0.174 | 0.4866 |
| Our DFT code | r2scan | 500 | Pd10Fr6C1O2 | 67.832 | 8 | −159589.18165 |  | 0.169 | 0.4050 |
| Our DFT code | r2scan | 500 | Pd10Fr6C1O2 | 67.832 | 8 | −159589.19352 |  | 0.176 | 0.3898 |
| Our DFT code | r2scan | 500 | Pd10Fr6C1O2 | 67.832 | 8 | −159589.02093 |  | 0.151 | 0.5042 |
| Our DFT code | r2scan | 500 | Pd10Fr6C1O2 | 67.832 | 8 | −159589.93726 |  | 0.057 | 0.3806 |
| Our DFT code | r2scan | 500 | Pd10Fr6C1O2 | 67.832 | 8 | −159589.93741 |  | 0.061 | 0.3809 |
| Our DFT code | r2scan | 500 | Pd10Fr6C1O2 | 67.832 | 8 | −159588.50283 |  | −0.082 | 0.3771 |
| Our DFT code | r2scan | 500 | Pd10Fr6C1O2 | 67.832 | 21 | −159588.51466 |  | −0.078 | 0.3801 |
| Our DFT code | r2scan | 500 | Pd10Fr6 | 80.551 | 21 | −158200.72992 |  | 0.014 | 0.1909 |
